# Thermal conductivity of the lattice: Rb3Li2Tl2Ag2Sb9O27, polymorph S6

The nominal charges in Rb3Li2Tl2Ag2Sb9O27 are Rb +1, Li +1, Tl +1, Ag +1, Sb +5 and O -2.

Thermal conductivity of the lattice of polymorph S6, from three-phonon and isotope scattering in the learned potential (phono3py, relaxation times, with the terms between branches)
| T (K) | Mean over directions (W/(m K)) | Share from coherence between branches |
| --- | --- | --- |
| 100 | 3.87 | 5% |
| 200 | 2.85 | 18% |
| 300 | 2.35 | 31% |
| 600 | 1.77 | 52% |
| 900 | 1.52 | 63% |

At 300 K, in W/(m K)
| Mean | Error bar | Along a | Along b | Along c | Mean with 30 nm grains |
| --- | --- | --- | --- | --- | --- |
| 2.35 | ±0.08 | 1.57 | 4.69 | 1.32 | 2.00 |

Sources of the error bar of S6, added in quadrature
| Source | Arithmetic | Change (W/(m K)) |
| --- | --- | --- |
| Mesh | 2.395 − 2.354 | 0.041 |
| Range of the constants | 2.327 − 2.395 | −0.068 |

Diffusivity κ/C and effusivity √(κC) of S6, from the mean conductivity and the harmonic heat capacity
| T (K) | κ (W/(m K)) | C (MJ/(m³ K)) | Diffusivity (mm²/s) | Effusivity (W √s/(m² K)) |
| --- | --- | --- | --- | --- |
| 100 | 3.87 | 0.951 | 4.07 | 1920 |
| 300 | 2.35 | 2.17 | 1.08 | 2260 |
| 600 | 1.77 | 2.65 | 0.668 | 2170 |

The modes of S6 at 300 K, with medians weighted by the heat carried as particles
| Median frequency (THz) | Speed (km/s) | Lifetime (ps) | Mean free path (nm) |
| --- | --- | --- | --- |
| 5.1 | 2.84 | 2.5 | 6.8 |

Anharmonicity of S6
| T (K) | Width ÷ frequency, capped at 100%, mean by heat capacity | Heat capacity in overdamped modes | Anharmonic share of the rms force |
| --- | --- | --- | --- |
| 100 | 1.0% | 0.0% | 17% |
| 300 | 2.3% | 0.0% | 22% |
| 600 | 4.3% | 0.0% | 29% |

Limits and warnings
The bar is the mean's alone, and covers the mesh and the range of the third-order constants, but those constants weren't tested against DFT for S6. It doesn't cover the harmonic supercell's size, four-phonon scattering, the shift of frequencies with temperature or defects, which may matter more. The values along a, b and c understate the anisotropy: on the same mesh the principal values of S6 at 300 K are 0.514, 1.85 and 4.70 W/(m K).
With the force constants interpolated between the supercell's own wave vectors, S6 has imaginary modes down to 0.57i THz, which are left out of any sum that meets them. At q = (−1/12, 1/6, 1/12) in the conventional cell's reciprocal axes, interpolation gives 0.57i THz, and a supercell that holds that wave vector gives 0.42 THz. So that mode is an artefact of the interpolation. False softness tends to overstate the atoms' thermal motion, and makes other values that hang on the lowest modes less sure.
For Tl in S6 54% of the rms force isn't harmonic at 300 K, so that element's motion is rough from there.
No separate long-range electric term is added to the phonons, so the splitting of longitudinal from transverse optical modes is missing at Γ and rough near it.
The values are for a perfect crystal, and assume that the phase survives at each temperature.

Wall time and hardware
The test of anharmonicity, the third-order constants and phono3py's three runs, in the learned potential, for S6 (45 atoms in the cell): 1,055 s on one H100 and 20 CPU cores, both shared with up to five other calculations.


The mesh misses the longest sound waves, which its part of the bar doesn't cover. In other structures that left the conductivity
  too low as a rule, most of all when cold.



Further known sources of error: the mesh of k-points or wave vectors.